# Powder patterns and thermal motion: K2Ca2Ge3F18, polymorph S49

DFT here is VASP in r²SCAN+rVV10.

The nominal charges in K2Ca2Ge3F18 are K +1, Ca +2, Ge +4 and F -1.

Conventional cell of polymorph S49 at 300 K, from DFT's static cell and the learned potential's expansion by zero-point and thermal motion together
| Space group | a (Å) | b | c | α (°) | β | γ |
| --- | --- | --- | --- | --- | --- | --- |
| C2 | 16.203 | 11.014 | 11.294 | 90.0 | 134.5 | 90.0 |

Its highest X-ray peaks from 2θ = 3.1° to 70°, simulated for a wavelength of 1.5406 Å and lines 0.12° wide, each given by the reflection that adds the most at its top, and how far the learned potential's own cell would shift that
| h k l | d (Å) | 2θ (°) | Peak's height (highest = 100) | Shift in 2θ (°) |
| --- | --- | --- | --- | --- |
| 3 1 −1 | 4.669 | 18.99 | 75 | −0.19 |
| 1 1 −2 | 4.599 | 19.29 | 91 | −0.03 |
| 2 2 −1 | 4.554 | 19.48 | 74 | −0.10 |
| 3 1 0 | 3.635 | 24.47 | 100 | −0.09 |
| 3 1 −3 | 3.562 | 24.98 | 73 | −0.21 |
| 1 3 −1 | 3.491 | 25.49 | 97 | −0.02 |

Mean square displacements in S49 at 300 K, in the learned potential (Å²)
| F | K | Ca | Ge |
| --- | --- | --- | --- |
| 0.0258 | 0.0367 | 0.0130 | 0.0111 |

Limits and warnings
Texture, absorption, anomalous scattering and diffuse scattering are left out.
In S49 60% of the rms force at 600 K isn't harmonic, so its values at that temperature and above are rough.
For K in S49 56% of the rms force isn't harmonic at 300 K, so that element's motion is rough from there.
No separate long-range electric term is added to the phonons, so the splitting of longitudinal from transverse optical modes is missing at Γ and rough near it.


Relaxed in the learned potential, S49 has the same structure as S55, with no atom over 0.01 Å from its counterpart. So the thermal
  motion and expansion here are that one structure's, and can't tell those polymorphs apart.